# A search for the first reaction for S26: Li5H2NO2

Its self-consistent runs, the preliminary ones and those for corrections included. Energies and band edges depend on the cutoff and k-points, and different programs and functionals share no zero
| Program | Functional | Cutoff (eV) | Cell | Å³/atom | k-points | Energy (eV) | Pressure (GPa) | Largest force (eV/Å) |
| --- | --- | --- | --- | --- | --- | --- | --- | --- |
| VASP | r2scan+rvv10 (spin) | 500 | Li2O1 | 7.961 | 16 | −19.90133 |  | 0.0000 |
| VASP | r2scan+rvv10 | 600 | Li2O1 | 7.968 | 10 | −19.90801 | 0.002 | 0.0000 |
| VASP | r2scan+rvv10 | 600 | Li2O1 | 7.968 | 35 | −19.90823 | 0.003 | 0.0000 |
| VASP | r2scan+rvv10 (spin) | 500 | Li4H8N4 | 7.765 | 9 | −88.71265 |  | 0.1082 |
| VASP | r2scan+rvv10 | 600 | Li4H8N4 | 7.695 | 8 | −88.78451 | 0.052 | 0.0145 |
| VASP | r2scan+rvv10 | 600 | Li4H8N4 | 7.695 | 26 | −88.78454 | −0.236 | 0.0152 |
| VASP | r2scan+rvv10 | 600 | C1O2 | 650.000 | 1 | −25.19194 | −0.000 | 0.0065 |
| VASP | r2scan+rvv10 | 600 | C1O2 | 650.000 | 1 | −25.19194 | −0.000 | 0.0066 |
| VASP | r2scan+rvv10 (spin) | 500 | C4O8 | 17.268 | 4 | −101.83379 |  | 0.3835 |
| VASP | r2scan+rvv10 | 600 | C4O8 | 13.412 | 4 | −102.13508 | −0.073 | 0.0234 |
| VASP | r2scan+rvv10 | 600 | C4O8 | 13.446 | 4 | −102.13466 | −0.009 | 0.0005 |
| VASP | r2scan+rvv10 | 600 | C4O8 | 13.446 | 15 | −102.13500 | −0.185 | 0.0004 |
| VASP | r2scan+rvv10 (spin) | 500 | C4O8 | 14.733 | 6 | −102.00402 |  | 0.3249 |
| VASP | r2scan+rvv10 | 600 | C4O8 | 13.441 | 4 | −102.13432 | −0.039 | 0.0099 |
| VASP | r2scan+rvv10 | 600 | C4O8 | 13.441 | 15 | −102.13514 | −0.208 | 0.0097 |
| VASP | r2scan+rvv10 (spin) | 500 | C2O4 | 14.759 | 18 | −50.96311 |  | 0.3321 |
| VASP | r2scan+rvv10 | 600 | C2O4 | 13.429 | 15 | −51.01568 | −0.078 | 0.0307 |
| VASP | r2scan+rvv10 | 600 | C2O4 | 13.429 | 60 | −51.01582 | −0.233 | 0.0301 |
| VASP | r2scan+rvv10 (spin) | 500 | Li2C1N2 | 11.834 | 12 | −39.82736 |  | 0.2842 |
| VASP | r2scan+rvv10 | 600 | Li2C1N2 | 11.542 | 12 | −39.85808 | 0.038 | 0.0212 |
| VASP | r2scan+rvv10 | 600 | Li2C1N2 | 11.542 | 48 | −39.85804 | −0.118 | 0.0208 |
| VASP | r2scan+rvv10 (spin) | 500 | Li2H2O2 | 8.677 | 24 | −36.40475 |  | 0.0929 |
| VASP | r2scan+rvv10 | 600 | Li2H2O2 | 8.540 | 18 | −36.43563 | 0.026 | 0.0314 |
| VASP | r2scan+rvv10 | 600 | Li2H2O2 | 8.540 | 75 | −36.43565 | −0.125 | 0.0319 |

Further known sources of error: forms, sites, paths or phases that the search missed.
